# Inelastic neutron scattering: Y2V4Cu3O16, polymorph S3

The nominal charges in Y2V4Cu3O16 are Y +3, V +5, Cu +2 and O -2.

Inelastic neutron scattering of polymorph S3: peaks of a powder's coherent one-phonon spectrum at 20 K, from the learned potential's phonons, averaged over Q from 2 to 10 1/Å
A peak is a bin, 1.30 meV wide, that stands over three combined standard errors above the dip between it and any higher one. The search starts after the first bin that lies wholly above 0.1 THz, and at most the ten highest are listed.
| Energy (meV) | THz | S (fm² per meV and atom) | Standard error of S over ten batches of directions |
| --- | --- | --- | --- |
| 17.6 | 4.26 | 0.0974 | ±0.0016 |
| 35.9 | 8.68 | 0.0442 | ±0.0008 |
| 47.6 | 11.52 | 0.0376 | ±0.0007 |
| 55.5 | 13.41 | 0.0369 | ±0.0005 |
| 58.1 | 14.04 | 0.0227 | ±0.0004 |
| 63.3 | 15.30 | 0.0107 | ±0.0005 |
| 68.5 | 16.56 | 0.0155 | ±0.0003 |
| 88.1 | 21.30 | 0.0110 | ±0.0002 |
| 94.6 | 22.87 | 0.0121 | ±0.0002 |
| 105.0 | 25.40 | 0.0162 | ±0.0003 |

Limits and warnings
The bars cover the sampling alone. Incoherent scattering, absorption, scattering by several phonons and the modes' widths are left out, as is which Q and E an instrument can reach.
For Cu in S3 45% of the rms force isn't harmonic at 300 K, so that element's motion is rough from there.
No separate long-range electric term is added to the phonons, so the splitting of longitudinal from transverse optical modes is missing at Γ and rough near it.
The potential has no spins, and magnetic scattering is left out.

Wall time and hardware
The phonons, the pair distributions and the neutron spectra together, in the learned potential, for S3 (50 atoms in the cell): 121 s on one H100 and 20 CPU cores, both shared with up to five other calculations.
